# Tests for magnetic moments: KRbV3AgO9

The nominal charges in KRbV3AgO9 are K +1, Rb +1, V +5, Ag +1 and O -2.

Our DFT code, spin-polarised r²SCAN, polymorph F2 (state F2-1), seeded moments: parallel (some lines and columns)
Crystal: 60 atoms, lattice volume = 933.400 Å³
Starting moments: Σ|m| = 60 μB on 60 of 60 sites
SCF iter   1: F=-105196.670312 eV  dr2=4.07e1  M=0.000 μB ∫|m|=9.083 μB
SCF iter   2: F=-105210.031530 eV  dr2=1.59e1  M=0.000 μB ∫|m|=7.086 μB
SCF iter  12: F=-105215.174828 eV  dr2=1.61e-4  M=0.000 μB ∫|m|=0.179 μB
SCF iter  23: F=-105215.175309 eV  dr2=8.45e-11  M=0.000 μB ∫|m|=0.000 μB
SCF converged after 23 iterations
Magnetization: 0.0000 μB (260.0000 up, 260.0000 down)
Absolute magnetization: 0.0001 μB (∫|ρ↑−ρ↓|, with the PAW one-centre terms)
E sigma→0 (E₀):  -105215.175309 eV

Our DFT code, spin-polarised r²SCAN, polymorph F2 (state F2-1), seeded moments: opposed 1 (some lines and columns)
Crystal: 60 atoms, lattice volume = 933.400 Å³
Starting moments: Σ|m| = 60 μB on 60 of 60 sites
SCF iter   1: F=-105195.682995 eV  dr2=3.89e1  M=0.000 μB ∫|m|=14.211 μB
SCF iter   2: F=-105208.461542 eV  dr2=1.58e1  M=0.000 μB ∫|m|=11.861 μB
SCF iter  13: F=-105215.174959 eV  dr2=5.07e-5  M=0.000 μB ∫|m|=0.141 μB
SCF iter  24: F=-105215.175309 eV  dr2=7.82e-11  M=0.000 μB ∫|m|=0.000 μB
SCF converged after 24 iterations
Magnetization: 0.0000 μB (260.0000 up, 260.0000 down)
Absolute magnetization: 0.0001 μB (∫|ρ↑−ρ↓|, with the PAW one-centre terms)
E sigma→0 (E₀):  -105215.175309 eV

Our DFT code, spin-polarised r²SCAN, polymorph F2 (state F2-1), seeded moments: opposed 2 (some lines and columns)
Crystal: 60 atoms, lattice volume = 933.400 Å³
Starting moments: Σ|m| = 60 μB on 60 of 60 sites
SCF iter   1: F=-105195.907362 eV  dr2=3.91e1  M=0.000 μB ∫|m|=12.263 μB
SCF iter   2: F=-105208.750585 eV  dr2=1.58e1  M=0.000 μB ∫|m|=10.108 μB
SCF iter  13: F=-105215.174997 eV  dr2=5.24e-5  M=0.000 μB ∫|m|=0.135 μB
SCF iter  25: F=-105215.175309 eV  dr2=4.09e-11  M=0.000 μB ∫|m|=0.000 μB
SCF converged after 25 iterations
Magnetization: 0.0000 μB (260.0000 up, 260.0000 down)
Absolute magnetization: 0.0001 μB (∫|ρ↑−ρ↓|, with the PAW one-centre terms)
E sigma→0 (E₀):  -105215.175309 eV

Our DFT code, spin-polarised r²SCAN, polymorph F3 (state F3-193), seeded moments: parallel (some lines and columns)
Crystal: 60 atoms, lattice volume = 953.186 Å³
Starting moments: Σ|m| = 60 μB on 60 of 60 sites
SCF iter   1: F=-105202.079497 eV  dr2=3.47e1  M=0.000 μB ∫|m|=9.394 μB
SCF iter   2: F=-105210.662667 eV  dr2=1.56e1  M=0.000 μB ∫|m|=7.241 μB
SCF iter  12: F=-105215.500233 eV  dr2=9.66e-5  M=0.000 μB ∫|m|=0.094 μB
SCF iter  23: F=-105215.500416 eV  dr2=6.06e-11  M=0.000 μB ∫|m|=0.000 μB
SCF converged after 23 iterations
Magnetization: 0.0000 μB (260.0000 up, 260.0000 down)
Absolute magnetization: 0.0001 μB (∫|ρ↑−ρ↓|, with the PAW one-centre terms)
E sigma→0 (E₀):  -105215.500416 eV

Our DFT code, spin-polarised r²SCAN, polymorph F3 (state F3-193), seeded moments: opposed 1 (some lines and columns)
Crystal: 60 atoms, lattice volume = 953.186 Å³
Starting moments: Σ|m| = 60 μB on 60 of 60 sites
SCF iter   1: F=-105198.832251 eV  dr2=3.51e1  M=0.000 μB ∫|m|=16.116 μB
SCF iter   2: F=-105208.579675 eV  dr2=1.60e1  M=0.000 μB ∫|m|=12.899 μB
SCF iter  13: F=-105215.500168 eV  dr2=5.53e-5  M=0.000 μB ∫|m|=0.121 μB
SCF iter  24: F=-105215.500416 eV  dr2=3.45e-11  M=0.000 μB ∫|m|=0.000 μB
SCF converged after 24 iterations
Magnetization: 0.0000 μB (260.0000 up, 260.0000 down)
Absolute magnetization: 0.0001 μB (∫|ρ↑−ρ↓|, with the PAW one-centre terms)
E sigma→0 (E₀):  -105215.500416 eV

Our DFT code, spin-polarised r²SCAN, polymorph F3 (state F3-193), seeded moments: opposed 2 (some lines and columns)
Crystal: 60 atoms, lattice volume = 953.186 Å³
Starting moments: Σ|m| = 60 μB on 60 of 60 sites
SCF iter   1: F=-105199.724280 eV  dr2=3.48e1  M=0.000 μB ∫|m|=13.821 μB
SCF iter   2: F=-105209.089631 eV  dr2=1.58e1  M=0.000 μB ∫|m|=11.056 μB
SCF iter  12: F=-105215.499595 eV  dr2=2.08e-4  M=0.000 μB ∫|m|=0.212 μB
SCF iter  23: F=-105215.500416 eV  dr2=8.19e-11  M=0.000 μB ∫|m|=0.000 μB
SCF converged after 23 iterations
Magnetization: 0.0000 μB (260.0000 up, 260.0000 down)
Absolute magnetization: 0.0001 μB (∫|ρ↑−ρ↓|, with the PAW one-centre terms)
E sigma→0 (E₀):  -105215.500416 eV

Our DFT code, spin-polarised r²SCAN, polymorph S290 (state S380), seeded moments: parallel (some lines and columns)
Crystal: 60 atoms, lattice volume = 936.444 Å³
Starting moments: Σ|m| = 60 μB on 60 of 60 sites
SCF iter   1: F=-105194.542265 eV  dr2=4.31e1  M=0.000 μB ∫|m|=9.084 μB
SCF iter   2: F=-105209.765036 eV  dr2=1.61e1  M=0.000 μB ∫|m|=7.092 μB
SCF iter  13: F=-105215.074691 eV  dr2=4.19e-5  M=0.000 μB ∫|m|=0.083 μB
SCF iter  25: F=-105215.074830 eV  dr2=3.38e-11  M=0.000 μB ∫|m|=0.000 μB
SCF converged after 25 iterations
Magnetization: 0.0000 μB (260.0000 up, 260.0000 down)
Absolute magnetization: 0.0001 μB (∫|ρ↑−ρ↓|, with the PAW one-centre terms)
E sigma→0 (E₀):  -105215.074830 eV

Our DFT code, spin-polarised r²SCAN, polymorph S290 (state S380), seeded moments: opposed 1 (some lines and columns)
Crystal: 60 atoms, lattice volume = 936.444 Å³
Starting moments: Σ|m| = 60 μB on 60 of 60 sites
SCF iter   1: F=-105195.094241 eV  dr2=3.96e1  M=0.000 μB ∫|m|=15.444 μB
SCF iter   2: F=-105208.133788 eV  dr2=1.59e1  M=0.000 μB ∫|m|=13.373 μB
SCF iter  13: F=-105215.074401 eV  dr2=7.06e-5  M=0.000 μB ∫|m|=0.158 μB
SCF iter  25: F=-105215.074830 eV  dr2=5.83e-11  M=0.000 μB ∫|m|=0.000 μB
SCF converged after 25 iterations
Magnetization: 0.0000 μB (260.0000 up, 260.0000 down)
Absolute magnetization: 0.0001 μB (∫|ρ↑−ρ↓|, with the PAW one-centre terms)
E sigma→0 (E₀):  -105215.074830 eV

Our DFT code, spin-polarised r²SCAN, polymorph S290 (state S380), seeded moments: opposed 2 (some lines and columns)
Crystal: 60 atoms, lattice volume = 936.444 Å³
Starting moments: Σ|m| = 60 μB on 60 of 60 sites
SCF iter   1: F=-105194.477928 eV  dr2=4.05e1  M=0.000 μB ∫|m|=14.812 μB
SCF iter   2: F=-105208.229673 eV  dr2=1.60e1  M=0.000 μB ∫|m|=12.583 μB
SCF iter  13: F=-105215.074415 eV  dr2=7.76e-5  M=0.000 μB ∫|m|=0.152 μB
SCF iter  25: F=-105215.074830 eV  dr2=6.22e-11  M=0.000 μB ∫|m|=0.000 μB
SCF converged after 25 iterations
Magnetization: 0.0000 μB (260.0000 up, 260.0000 down)
Absolute magnetization: 0.0001 μB (∫|ρ↑−ρ↓|, with the PAW one-centre terms)
E sigma→0 (E₀):  -105215.074830 eV

Our DFT code, spin-polarised r²SCAN, polymorph S315 (state S292), seeded moments: parallel (some lines and columns)
Crystal: 60 atoms, lattice volume = 948.408 Å³
Starting moments: Σ|m| = 60 μB on 60 of 60 sites
SCF iter   1: F=-105194.883799 eV  dr2=4.31e1  M=0.000 μB ∫|m|=9.098 μB
SCF iter   2: F=-105209.812011 eV  dr2=1.62e1  M=0.000 μB ∫|m|=7.111 μB
SCF iter  13: F=-105215.158852 eV  dr2=4.73e-5  M=0.000 μB ∫|m|=0.085 μB
SCF iter  24: F=-105215.158997 eV  dr2=1.15e-10  M=0.000 μB ∫|m|=0.000 μB
SCF converged after 24 iterations
Magnetization: 0.0000 μB (260.0000 up, 260.0000 down)
Absolute magnetization: 0.0001 μB (∫|ρ↑−ρ↓|, with the PAW one-centre terms)
E sigma→0 (E₀):  -105215.158997 eV

Our DFT code, spin-polarised r²SCAN, polymorph S315 (state S292), seeded moments: opposed 1 (some lines and columns)
Crystal: 60 atoms, lattice volume = 948.408 Å³
Starting moments: Σ|m| = 60 μB on 60 of 60 sites
SCF iter   1: F=-105194.861463 eV  dr2=4.01e1  M=0.000 μB ∫|m|=15.541 μB
SCF iter   2: F=-105208.156555 eV  dr2=1.61e1  M=0.000 μB ∫|m|=13.295 μB
SCF iter  13: F=-105215.158591 eV  dr2=6.29e-5  M=0.000 μB ∫|m|=0.154 μB
SCF iter  25: F=-105215.158997 eV  dr2=2.65e-11  M=0.000 μB ∫|m|=0.000 μB
SCF converged after 25 iterations
Magnetization: 0.0000 μB (260.0000 up, 260.0000 down)
Absolute magnetization: 0.0001 μB (∫|ρ↑−ρ↓|, with the PAW one-centre terms)
E sigma→0 (E₀):  -105215.158997 eV

Our DFT code, spin-polarised r²SCAN, polymorph S315 (state S292), seeded moments: opposed 2 (some lines and columns)
Crystal: 60 atoms, lattice volume = 948.408 Å³
Starting moments: Σ|m| = 60 μB on 60 of 60 sites
SCF iter   1: F=-105195.090293 eV  dr2=4.03e1  M=0.000 μB ∫|m|=12.627 μB
SCF iter   2: F=-105208.494165 eV  dr2=1.60e1  M=0.000 μB ∫|m|=10.713 μB
SCF iter  13: F=-105215.158678 eV  dr2=6.14e-5  M=0.000 μB ∫|m|=0.134 μB
SCF iter  25: F=-105215.158997 eV  dr2=2.96e-11  M=0.000 μB ∫|m|=0.000 μB
SCF converged after 25 iterations
Magnetization: 0.0000 μB (260.0000 up, 260.0000 down)
Absolute magnetization: 0.0001 μB (∫|ρ↑−ρ↓|, with the PAW one-centre terms)
E sigma→0 (E₀):  -105215.158997 eV
